# Thermal conductivity of the lattice: Mn2Si3S9O, polymorph F2

The DFT runs are in VASP (r²SCAN+rVV10).

The nominal charges in Mn2Si3S9O are Mn +4, Si +4, S -2 and O -2.

Thermal conductivity of the lattice of polymorph F2, from three-phonon and isotope scattering in the learned potential (phono3py, relaxation times, with the terms between branches)
Polymorph F2's values are those of ordering F2-1 (P1, 30 atoms) alone. It stands for 100% of the weight at 300 K, which is its own and that of any other orderings that weren't calculated and are assigned to it. It is periodic, so disorder among the sites isn't included.
| T (K) | Mean over directions (W/(m K)) | Share from coherence between branches |
| --- | --- | --- |
| 100 | 2.09 | 4% |
| 200 | 1.13 | 17% |
| 300 | 0.868 | 28% |
| 600 | 0.645 | 51% |
| 900 | 0.584 | 64% |

At 300 K, in W/(m K)
| Mean | Error bar | Along a | Along b | Along c | Mean with 30 nm grains |
| --- | --- | --- | --- | --- | --- |
| 0.9 | ±0.3 | 0.670 | 0.845 | 0.961 | 0.594 |

Sources of the error bar of F2, added in quadrature
| Source | Arithmetic | Change (W/(m K)) |
| --- | --- | --- |
| Mesh, carried on to an endless one | (0.868 − 0.767)/(∛(168/72) − 1) | 0.309 |
| Range of the constants | 0.764 − 0.767 | −0.003 |
| The potential against DFT, in the particle part | 0.622 × (1.01²/1.03^3.5 − 1) | −0.050 |
| The potential against DFT, in the coherence | 0.246 × (1/√1.03 − 1) | −0.004 |

Diffusivity κ/C and effusivity √(κC) of F2, from the mean conductivity and the harmonic heat capacity
| T (K) | κ (W/(m K)) | C (MJ/(m³ K)) | Diffusivity (mm²/s) | Effusivity (W √s/(m² K)) |
| --- | --- | --- | --- | --- |
| 100 | 2.09 | 0.793 | 2.63 | 1290 |
| 300 | 0.868 | 1.51 | 0.577 | 1140 |
| 600 | 0.645 | 1.73 | 0.373 | 1060 |

The modes of F2 at 300 K, with medians weighted by the heat carried as particles
| Median frequency (THz) | Speed (km/s) | Lifetime (ps) | Mean free path (nm) |
| --- | --- | --- | --- |
| 0.8 | 1.87 | 13 | 29 |

Anharmonicity of F2
| T (K) | Width ÷ frequency, capped at 100%, mean by heat capacity | Heat capacity in overdamped modes | Anharmonic share of the rms force |
| --- | --- | --- | --- |
| 100 | 0.9% | 0.0% | 18% |
| 300 | 2.4% | 0.0% | 25% |
| 600 | 4.5% | 0.0% | 32% |

The potential's forces over r²SCAN+rVV10's (with 2 of the cell's spins up and 2 down, and U = 1.80 eV on Mn, from the calculation of U), in a shaken cell of F2
| Part | Ratio | Rms miss |
| --- | --- | --- |
| Harmonic | 1.03 | 4% |
| Anharmonic | 1.01 | 2% |

Limits and warnings
The bar is the mean's alone, and covers the mesh and the range of the third-order constants, and the potential's difference from DFT. It doesn't cover the harmonic supercell's size, four-phonon scattering, the shift of frequencies with temperature or defects, which may matter more. The values along a, b and c understate the anisotropy: on the same mesh the principal values of F2 at 300 K are 0.526, 0.910 and 1.17 W/(m K).
In F2 a coarser mesh changes the value at 300 K by −12%, so it isn't converged to better than that.
The potential has no spins, so magnetic order, its heat capacity and its coupling to the lattice are left out.
For Mn in F2 42% of the rms force isn't harmonic at 600 K, so that element's motion is rough from there.
No separate long-range electric term is added to the phonons, so the splitting of longitudinal from transverse optical modes is missing at Γ and rough near it.
The values are for a perfect crystal, and assume that the phase survives at each temperature.

Wall time and hardware
The test of anharmonicity, the third-order constants and phono3py's three runs, in the learned potential, for F2 (30 atoms in the cell): 614 s on one H100 and 20 CPU cores, both shared with up to five other calculations.
Three self-consistent points with forces in r²SCAN+rVV10 (VASP, without symmetry), for F2 (30 atoms in the cell): 38 min on 16 CPU cores.


